# Excerpts of the magnetic runs: Fe5Pd4O2F14 (part 2 of 5)

These runs are our DFT code's, and start from VASP's structure. Unless another functional is named they are based on r²SCAN, with a Hubbard U where the polymorph has one.

The nominal charges in Fe5Pd4O2F14 are Fe +2, Pd +2, O -2 and F -1.

Heisenberg fit, E = −Σ J s·s′ over pairs of unit spins within 7.0 Å, polymorph S3: 20 orders, rms energy 817.414 meV, rms miss of an order that is left out 52.106 meV
pair   distance (Å)  pairs a cell  J (meV)         error (meV)
Fe–Fe  3.62–3.77     20            -14.136         1.174
Fe–Fe  3.83–3.83     4             -14.785         5.402
Fe–Fe  4.93–5.05     6             -5.480          2.568
Fe–Fe  5.14–5.22     12            1.233           1.391
Fe–Fe  5.44–5.56     30            1.608           0.887
Fe–Fe  6.02–6.21     6             not determined
Fe–Fe  6.39–6.51     8             not determined
Fe–Fe  6.68–6.81     18            not determined
Fe–Pd  3.56–3.56     4             -13.674         7.346
Fe–Pd  3.94–3.94     4             -35.770         4.898
Fe–Pd  4.30–4.31     4             -16.104         3.109
Fe–Pd  4.62–4.72     8             -2.342          5.457
Fe–Pd  4.91–5.01     8             -1.548          3.276
Fe–Pd  5.51–5.52     4             not determined
Fe–Pd  5.77–5.77     4             not determined
Fe–Pd  6.31–6.33     8             not determined
Fe–Pd  6.53–6.54     4             not determined
Fe–Pd  6.81–6.96     12            not determined
Pd–Pd  2.78–2.78     4             22.419          6.177
Pd–Pd  4.68–4.68     4             -5.122          4.979
Pd–Pd  5.44–5.56     12            -3.986          2.134




Classical Monte Carlo on the fitted couplings, without anisotropy, polymorph S3. Those that aren't determined keep the damped fit's own values. The order parameter m is the root of the spins' share in their strongest wavevector, and the other columns are the largest cell's. χ is from the net moment's mean square with nothing subtracted, so in a cell with a net moment it grows with the cell
T (K)  m, 1008 spins  m, 1792 spins  m, 4032 spins  C (k_B a spin)  χ (μB/T a spin)  net moment / saturation  wavevector
81.2   0.874          0.871          0.869          1.08            1.33             0.111                    0 0 0
108    0.830          0.829          0.824          1.07            0.938            0.107                    0 0 0
143    0.770          0.766          0.760          1.16            0.636            0.102                    0 0 0
177    0.701          0.694          0.688          1.28            0.44             0.094                    0 0 0
234    0.533          0.530          0.512          1.59            0.196            0.072                    0 0 0
300    0.235          0.191          0.141          0.78            0.00751          0.015                    0.083 0 0
385    0.209          0.163          0.114          0.34            0.00489          0.013                    0 0.083 0.5
511    0.197          0.153          0.105          0.21            0.00369          0.013                    0 0.083 0
632    0.195          0.150          0.103          0.14            0.00349          0.015                    0.083 0 0

Peaks in that Monte Carlo, polymorph S3
spins  peak of m's variance (K)  maximum of smoothed C (K)  its height (k_B a spin)
1008   263.95                    252                        1.72
1792   264.99                    252                        1.84
4032   265.54                    252                        1.81
peak of m's variance for 8 sets of couplings drawn from the fit's errors, each cooled through half as many temperatures, 1008 spins (K): 285.22, 277.36, 268.33, 259.43, 249.6, 244.68, 256.36, 278.71
their standard deviation (K): 14.72
m at the lowest temperature (2 K), from the smallest cell to the largest: 0.997, 0.997, 0.997
the largest cell's strongest wavevector at the 48 temperatures below the peak: 0 0 0 at 48
its highest m there: 0.997

The lowest order after its own relaxation in r²SCAN+U+D4, polymorph S3
state         atoms  volume (Å³ an atom)  space group  E (eV)         gap (eV)  moments (μB)
lowest order  50     14.654               P-1          -125675.08115  0.361     Fe |m| 3.96 to 4.17 Pd -0.51,-0.41,-0.40,-0.51,-0.62,-0.73,-0.62,-0.73



Our DFT code, the lowest of the runs with spin–orbit coupling, polymorph S3. Fully relativistic potentials give this energy a zero of its own
Magnetization: |M| = 7.3565 μB,  M = (+5.3053, -5.0924, -0.1997) μB
E sigma→0 (E₀):  -125599.726274 eV
--- Hubbard shell moments (per corrected site; Tr N in electrons; μ in μ_B) ---
  shell 0 (Fe): Tr N=5.6081  μ_S=(+3.1113, -2.9904, -0.1149)  μ_L=(+0.0087, -0.0089, -0.0015)  μ=(+3.1200, -2.9993, -0.1165)
  shell 1 (Fe): Tr N=5.5941  μ_S=(+3.1210, -2.9999, -0.1152)  μ_L=(+0.0107, -0.0100, -0.0019)  μ=(+3.1317, -3.0098, -0.1171)
  shell 2 (Fe): Tr N=5.5942  μ_S=(+3.1210, -2.9999, -0.1152)  μ_L=(+0.0107, -0.0100, -0.0019)  μ=(+3.1317, -3.0098, -0.1171)
  shell 3 (Fe): Tr N=5.6081  μ_S=(+3.1113, -2.9904, -0.1149)  μ_L=(+0.0087, -0.0089, -0.0015)  μ=(+3.1200, -2.9993, -0.1164)
  shell 4 (Fe): Tr N=5.4881  μ_S=(-3.1924, +3.0683, +0.1179)  μ_L=(-0.0050, +0.0050, +0.0004)  μ=(-3.1974, +3.0733, +0.1183)
  (the other shells' lines are left out)

Our DFT code, high-frequency dielectric response in HSE06, polymorph S3
The run gave no tensor, so it sets no share of exact exchange, and the final method is HSE06+D4.

On the structure relaxed in HSE06+D4, polymorph S3 (50 atoms, P1, 13.576 Å³ an atom). The gaps are between the points of a coarse k-mesh, and so are upper limits
method and order          E (eV)         gap (eV)  net moment (μB)  moments (μB)
HSE06+D4, lowest order    -125505.76311  0.0       8.93             O +0.13,+0.14,+0.11,+0.14 Fe |m| 3.70 to 4.08 Pd -0.02,+0.00,-0.01,-0.01,-0.20,+0.02,-0.11,+0.05
HSE06+D4, parallel spins  -125504.79862  0.0       48.44            O +0.13,+0.13,+0.12,+0.14 F |m| 0.05 to 0.17 Fe |m| 3.75 to 4.10 Pd -0.01,+0.01,-0.00,-0.01,-0.18,+0.03,-0.09,+0.05
runs in which some moments turned over or changed size, to under a third, and which so ended in another state than they started in: that relaxation
the run started with parallel spins ended with some of them reversed

The lowest order's own cell after that relaxation, and its moments over 0.3 μB, polymorph S3. Some moments turned over or were lost in that relaxation, so this is no longer the lowest order
a =   5.3545   0.0769   0.0937  (Å; length 5.356)
b =   2.4912   4.7429  -0.0031  (Å; length 5.357)
c =   2.9029   1.2021  26.9705  (Å; length 27.153)
element  fractional position   moment (μB)
Fe       0.2787 0.2000 0.8510  +3.93
Fe       0.7222 0.7999 0.1487  +3.91
Fe       0.2833 0.1986 0.3594  +3.84
Fe       0.7165 0.8024 0.6400  +3.73
Fe       0.8752 0.8563 0.9265  -4.08
Fe       0.5008 0.5005 0.5004  +0.87
Fe       0.8790 0.8506 0.4297  -0.88
Fe       0.1267 0.1426 0.0733  -4.07
Fe       0.5007 0.4996 1.0000  +1.03
Fe       0.1220 0.1546 0.5703  -0.87

Our DFT code, HSE06+D4, polymorph S3: the lowest order once more, with slower mixing and whole bands filled, since none of the final hybrid runs ended in it. It is on the structure that r²SCAN+U+D4 relaxed, at 500 eV and on a 3×3×1 k-mesh
Crystal: 50 atoms, lattice volume = 732.697 Å³
Magnetization: 4.0000 μB (264.0000 up, 260.0000 down)
Absolute magnetization: 51.1443 μB (∫|ρ↑−ρ↓|, with the PAW one-centre terms)
E sigma→0 (E₀):  -125505.069246 eV
gap on that mesh (eV): 0.000
element  moment in r²SCAN+U (μB)  in HSE06 (μB)
Fe       +3.96                    +3.89
Fe       +3.96                    +3.89
Fe       +3.96                    +3.89
Fe       +3.96                    +3.89
Fe       -4.15                    -4.10
Fe       +4.17                    +4.12
Fe       -4.15                    -4.10
Fe       -4.15                    -4.10
Fe       +4.17                    +4.12
Fe       -4.15                    -4.10
Pd       -0.51                    -0.46
Pd       -0.41                    -0.41
Pd       -0.40                    -0.41
Pd       -0.51                    -0.46
Pd       -0.62                    -0.56
Pd       -0.73                    -0.75
Pd       -0.62                    -0.56
Pd       -0.73                    -0.75

Starting structure, polymorph S4, as r²SCAN+rVV10 relaxed it
atoms  volume (Å³ an atom)
50     14.241

Our DFT code, linear response in r²SCAN+U, polymorph S4, in a first state, with U in = Fe 4.0 eV, Pd 4.0 eV, cell repeated 1×1×1
Crystal: 50 atoms, lattice volume = 712.037 Å³
Fe (atom 32 and its equivalents): n₀ = 5.6723, χ₀ = -0.3084 eV⁻¹, χ = -0.1182 eV⁻¹, U = 5.200 eV
Fe (atom 34 and its equivalents): n₀ = 5.6700, χ₀ = -0.3239 eV⁻¹, χ = -0.1187 eV⁻¹, U = 5.284 eV
Fe (atom 36 and its equivalents): n₀ = 5.5428, χ₀ = -0.2834 eV⁻¹, χ = -0.1132 eV⁻¹, U = 5.303 eV
Fe (atom 37 and its equivalents): n₀ = 5.6306, χ₀ = -1.0149 eV⁻¹, χ = -0.1212 eV⁻¹, U = 7.263 eV
Fe (atom 38 and its equivalents): n₀ = 5.5374, χ₀ = -0.2614 eV⁻¹, χ = -0.1097 eV⁻¹, U = 5.261 eV
Fe (atom 40 and its equivalents): n₀ = 5.6176, χ₀ = -0.7990 eV⁻¹, χ = -0.1214 eV⁻¹, U = 7.009 eV
Pd (atom 42 and its equivalents): n₀ = 9.2318, χ₀ = -0.2737 eV⁻¹, χ = -0.1118 eV⁻¹, U = 5.230 eV
Pd (atom 43 and its equivalents): n₀ = 9.2392, χ₀ = -0.2084 eV⁻¹, χ = -0.1096 eV⁻¹, U = 4.369 eV
(the other sites' lines are left out, though they count in each element's mean)

Our DFT code, linear response in r²SCAN+U, polymorph S4, in the lowest state of an earlier search, with U in = Fe 5.64 eV, Pd 4.52 eV, cell repeated 1×1×1
Crystal: 50 atoms, lattice volume = 712.037 Å³
Fe (atom 32 and its equivalents): n₀ = 5.5798, χ₀ = -0.1890 eV⁻¹, χ = -0.1009 eV⁻¹, U = 4.590 eV
Fe (atom 34 and its equivalents): n₀ = 5.5800, χ₀ = -0.1899 eV⁻¹, χ = -0.1010 eV⁻¹, U = 4.607 eV
Fe (atom 36 and its equivalents): n₀ = 5.4757, χ₀ = -0.1511 eV⁻¹, χ = -0.0907 eV⁻¹, U = 4.411 eV
Fe (atom 37 and its equivalents): n₀ = 5.6424, χ₀ = -1.2321 eV⁻¹, χ = -0.0997 eV⁻¹, U = 9.241 eV
Fe (atom 38 and its equivalents): n₀ = 5.4790, χ₀ = -0.1621 eV⁻¹, χ = -0.0929 eV⁻¹, U = 4.619 eV
Fe (atom 40 and its equivalents): n₀ = 5.6433, χ₀ = -1.2207 eV⁻¹, χ = -0.0972 eV⁻¹, U = 9.473 eV
Pd (atom 42 and its equivalents): n₀ = 9.2264, χ₀ = -0.1886 eV⁻¹, χ = -0.1087 eV⁻¹, U = 3.807 eV
Pd (atom 43 and its equivalents): n₀ = 9.2300, χ₀ = -0.1889 eV⁻¹, χ = -0.1086 eV⁻¹, U = 3.823 eV
(the other sites' lines are left out, though they count in each element's mean)

Our DFT code, linear response in r²SCAN+U, polymorph S4, in the lowest state of an earlier search, with U in = Fe 5.52 eV, Pd 3.74 eV, cell repeated 1×1×1
Crystal: 50 atoms, lattice volume = 712.037 Å³
Fe (atom 32 and its equivalents): n₀ = 5.5863, χ₀ = -0.1981 eV⁻¹, χ = -0.1033 eV⁻¹, U = 4.606 eV
Fe (atom 34 and its equivalents): n₀ = 5.5858, χ₀ = -0.1974 eV⁻¹, χ = -0.1031 eV⁻¹, U = 4.607 eV
Fe (atom 36 and its equivalents): n₀ = 5.4845, χ₀ = -0.1699 eV⁻¹, χ = -0.0959 eV⁻¹, U = 4.549 eV
Fe (atom 37 and its equivalents): n₀ = 5.6581, χ₀ = -1.4491 eV⁻¹, χ = -0.1113 eV⁻¹, U = 8.298 eV
Fe (atom 38 and its equivalents): n₀ = 5.4846, χ₀ = -0.1686 eV⁻¹, χ = -0.0957 eV⁻¹, U = 4.535 eV
Fe (atom 40 and its equivalents): n₀ = 5.6529, χ₀ = -0.9412 eV⁻¹, χ = -0.1115 eV⁻¹, U = 7.911 eV
Pd (atom 42 and its equivalents): n₀ = 9.2186, χ₀ = -0.1988 eV⁻¹, χ = -0.1107 eV⁻¹, U = 4.003 eV
Pd (atom 43 and its equivalents): n₀ = 9.2209, χ₀ = -0.1989 eV⁻¹, χ = -0.1107 eV⁻¹, U = 4.011 eV
(the other sites' lines are left out, though they count in each element's mean)

Our DFT code, linear response in r²SCAN+U, polymorph S4, in the lowest state of the search below, with U in = Fe 5.28 eV, Pd 4.6 eV, cell repeated 1×1×1
Crystal: 50 atoms, lattice volume = 712.037 Å³
Fe (atom 32 and its equivalents): n₀ = 5.5925, χ₀ = -0.1955 eV⁻¹, χ = -0.1023 eV⁻¹, U = 4.626 eV
Fe (atom 34 and its equivalents): n₀ = 5.5919, χ₀ = -0.1948 eV⁻¹, χ = -0.1022 eV⁻¹, U = 4.626 eV
Fe (atom 36 and its equivalents): n₀ = 5.4888, χ₀ = -0.1691 eV⁻¹, χ = -0.0944 eV⁻¹, U = 4.686 eV
Fe (atom 37 and its equivalents): n₀ = 5.6505, χ₀ = -1.3917 eV⁻¹, χ = -0.0998 eV⁻¹, U = 9.323 eV
Fe (atom 38 and its equivalents): n₀ = 5.4886, χ₀ = -0.1645 eV⁻¹, χ = -0.0936 eV⁻¹, U = 4.607 eV
Fe (atom 40 and its equivalents): n₀ = 5.6443, χ₀ = -1.3737 eV⁻¹, χ = -0.1007 eV⁻¹, U = 9.218 eV
Pd (atom 42 and its equivalents): n₀ = 9.2265, χ₀ = -0.1881 eV⁻¹, χ = -0.1086 eV⁻¹, U = 3.805 eV
Pd (atom 43 and its equivalents): n₀ = 9.2302, χ₀ = -0.1884 eV⁻¹, χ = -0.1085 eV⁻¹, U = 3.820 eV
(the other sites' lines are left out, though they count in each element's mean)



Occupation-matrix control in r²SCAN+U, polymorph S4, Fe with 6 electrons: 6 of 9 starts converged (the shell has 5 high-spin fillings), and the lowest 6 are listed. Heights are counted from the state that the search began with, which lies below them all
start                         above lowest (eV an ion)  gap (eV)  moments (μB)
↑ z2 xz yz x2-y2 xy, ↓ z2     0.0171                    0.00      O |m| 0.12 to 0.14 F |m| 0.06 to 0.14 Fe |m| 3.98 to 4.18 Pd |m| 0.03 to 0.40
↑ z2 xz yz x2-y2 xy, ↓ xz     0.0206                    0.00      O |m| 0.13 to 0.14 F |m| 0.07 to 0.14 Fe |m| 4.01 to 4.17 Pd |m| 0.19 to 0.33
↑ z2 xz yz x2-y2 xy, ↓ x2-y2  0.0206                    0.00      O |m| 0.14 to 0.14 F |m| 0.07 to 0.14 Fe |m| 4.01 to 4.17 Pd |m| 0.19 to 0.33
↑ z2 xz yz x2-y2 xy, ↓ yz     0.2007                    0.00      O |m| 0.09 to 0.14 F |m| 0.05 to 0.14 Fe |m| 1.45 to 4.19 Pd |m| 0.01 to 0.33
↑ z2 xz yz x2-y2 xy, ↓ xy     0.4001                    0.00      O |m| 0.10 to 0.13 F |m| 0.00 to 0.14 Fe |m| 0.93 to 4.17 Pd |m| 0.07 to 0.36
↑ xz yz x2-y2 xy, ↓ yz xy     0.8484                    0.00      O |m| 0.09 to 0.13 F |m| 0.03 to 0.12 Fe |m| 0.30 to 4.17 Pd |m| 0.02 to 0.28

Occupation-matrix control in r²SCAN+U, polymorph S4, Pd with 8 electrons on four of the cell's eight Pd ions, over which the whole cell's energy is shared, while the others start as they last ended: 12 of 12 starts converged (the shell has 10 high-spin fillings), and the lowest 10 are listed. Heights are counted from the state that the search began with, which lies below them all
start                               above lowest (eV an ion)  gap (eV)  moments (μB)
↑ z2 xz yz x2-y2 xy, ↓ xz yz xy     0.0324                    0.00      O |m| 0.12 to 0.12 F |m| 0.06 to 0.14 Fe |m| 3.98 to 4.17 Pd |m| 0.05 to 0.41
↑ z2 xz yz x2-y2 xy, ↓ z2 xz yz     0.0526                    0.00      O |m| 0.14 to 0.14 F |m| 0.07 to 0.14 Fe |m| 4.01 to 4.17 Pd |m| 0.19 to 0.33
↑ z2 xz yz x2-y2 xy, ↓ z2 yz x2-y2  0.0531                    0.00      O |m| 0.14 to 0.14 F |m| 0.07 to 0.14 Fe |m| 4.01 to 4.17 Pd |m| 0.19 to 0.33
↑ z2 xz yz x2-y2 xy, ↓ z2 yz xy     0.0531                    0.00      O |m| 0.14 to 0.14 F |m| 0.07 to 0.14 Fe |m| 4.01 to 4.17 Pd |m| 0.19 to 0.33
↑ z2 xz yz x2-y2 xy, ↓ z2 xz x2-y2  0.0531                    0.00      O |m| 0.14 to 0.14 F |m| 0.07 to 0.14 Fe |m| 4.01 to 4.17 Pd |m| 0.19 to 0.33
↑ z2 xz yz x2-y2 xy, ↓ z2 xz xy     0.0531                    0.00      O |m| 0.14 to 0.14 F |m| 0.07 to 0.14 Fe |m| 4.01 to 4.17 Pd |m| 0.19 to 0.33
↑ z2 xz yz x2-y2 xy, ↓ z2 x2-y2 xy  0.0532                    0.00      O |m| 0.14 to 0.14 F |m| 0.07 to 0.14 Fe |m| 4.01 to 4.17 Pd |m| 0.19 to 0.33
↑ xz yz x2-y2 xy, ↓ xz yz x2-y2 xy  0.0533                    0.00      O |m| 0.14 to 0.14 F |m| 0.07 to 0.14 Fe |m| 4.01 to 4.17 Pd |m| 0.19 to 0.33
↑ z2 yz x2-y2 xy, ↓ z2 yz x2-y2 xy  0.0533                    0.00      O |m| 0.14 to 0.14 F |m| 0.07 to 0.14 Fe |m| 4.01 to 4.17 Pd |m| 0.19 to 0.33
↑ z2 xz yz x2-y2 xy, ↓ xz yz x2-y2  0.0539                    0.00      O |m| 0.13 to 0.13 F |m| 0.07 to 0.14 Fe |m| 4.00 to 4.17 Pd |m| 0.21 to 0.30

Occupation-matrix control in r²SCAN+U, polymorph S4, Pd with 9 electrons on four of the cell's eight Pd ions, over which the whole cell's energy is shared, while the others start as they last ended: 4 of 5 starts converged (the shell has 5 high-spin fillings), and the lowest 4 are listed. Heights are counted from the state that the search began with, which lies below them all
start                                  above lowest (eV an ion)  gap (eV)  moments (μB)
↑ z2 xz yz x2-y2 xy, ↓ xz yz x2-y2 xy  0.0550                    0.00      O |m| 0.14 to 0.14 F |m| 0.07 to 0.14 Fe |m| 4.01 to 4.18 Pd |m| 0.19 to 0.33
↑ z2 xz yz x2-y2 xy, ↓ z2 xz yz xy     0.0602                    0.00      O |m| 0.13 to 0.14 F |m| 0.06 to 0.14 Fe |m| 4.01 to 4.17 Pd |m| 0.02 to 0.33
↑ z2 xz yz x2-y2 xy, ↓ z2 xz x2-y2 xy  0.4815                    0.00      O |m| 0.11 to 0.13 F |m| 0.05 to 0.14 Fe |m| 0.32 to 4.17 Pd |m| 0.03 to 0.26
↑ z2 xz yz x2-y2 xy, ↓ z2 yz x2-y2 xy  0.9163                    0.00      O |m| 0.10 to 0.14 F |m| 0.00 to 0.14 Fe |m| 1.47 to 4.19 Pd |m| 0.01 to 0.42

U-ramping in r²SCAN+U, polymorph S4
share of U  E (eV)         gap (eV)
0           -125695.66275  0.0
0.1         -125691.43642  0.0
0.2         -125688.40229  0.0
0.4         -125682.58802  0.0
0.6         -125677.07769  0.0
0.8         -125671.83105  0.0
1           -125666.84419  0.0

The routes to the ground state at that U, polymorph S4. Each is named for its start, which the run is free to leave. The fillings tried have the nominal charge's count of electrons, or one within an electron of it. Where none of them beat the state that the search began with, an element's lowest filling is that state's
route                          E (eV)         gap (eV)  moments (μB)
lowest of all                  -125670.82973  0.0       O +0.11,+0.11,-0.12,-0.12 Fe |m| 3.95 to 4.15 Pd -0.22,-0.22,-0.22,-0.22,+0.21,+0.32,+0.21,+0.32
each element's lowest filling  -125670.14909  0.0       O +0.14,+0.14,+0.14,+0.14 F |m| 0.07 to 0.14 Fe |m| 4.01 to 4.17 Pd -0.20,-0.19,-0.19,-0.20,+0.22,+0.33,+0.22,+0.33
Our code's search              -125670.82973  0.0       O +0.11,+0.11,-0.12,-0.12 Fe |m| 3.95 to 4.15 Pd -0.22,-0.22,-0.22,-0.22,+0.21,+0.32,+0.21,+0.32
U-ramping                      -125666.84419  0.0       O +0.11,+0.11,+0.11,+0.11 F |m| 0.05 to 0.14 Fe |m| 0.33 to 4.16 Pd -0.11,-0.10,-0.10,-0.11,-0.06,+0.22,-0.06,+0.22

Unlike fillings after relaxation of the cell and atoms in r²SCAN+U+D4, polymorph S4. The spin orders are calculated on filling 1
state                      atoms  volume (Å³ an atom)  space group  E (eV)         gap (eV)  moments (μB)
filling 1                  50     14.324               Cc           -125674.60927  0.0       O +0.15,+0.14,+0.15,+0.14 F |m| 0.12 to 0.13 Fe |m| 4.02 to 4.20 Pd -0.39,-0.39,-0.03,-0.03,+0.16,+0.72,+0.16,+0.72
filling 2                  50     13.402               P1           -125666.24857  0.0       O +0.12,+0.13,+0.13,+0.13 F |m| 0.00 to 0.13 Fe |m| 0.01 to 4.12 Pd -0.37,-0.37,-0.37,-0.37,+0.00,+0.41,+0.01,+0.41
filling 3 (stopped short)  50     14.565               P1           -125672.15578  0.0       O +0.14,+0.13,+0.12,+0.08 F |m| 0.04 to 0.14 Fe |m| 1.57 to 4.18 Pd +0.05,-0.12,-0.12,-0.28,-0.31,+0.45,-0.29,+0.32

The same in HSE06+D4, polymorph S4
state      E (eV)         gap (eV)  moments (μB)
filling 1  -125504.71001  0.0       O +0.15,+0.15,+0.15,+0.15 F |m| 0.15 to 0.16 Fe |m| 3.96 to 4.16 Pd -0.16,-0.16,-0.01,-0.01,+0.12,+0.60,+0.12,+0.60
filling 2  -125497.10852  0.0       O +0.10,+0.10,+0.09,+0.11 F |m| 0.00 to 0.16 Fe |m| 0.03 to 4.08 Pd -0.03,-0.19,-0.02,-0.18,+0.00,+0.05,+0.02,+0.01

The primitive cell to which the supercells and wavevectors below refer, and its spins, polymorph S4
a =   5.4255   0.0967   0.0033  (Å; length 5.426)
b =   2.4724   4.8305   0.0089  (Å; length 5.426)
c =   2.3712   1.4411  27.5818  (Å; length 27.721)
element  fractional position   moment (μB)
Fe       0.2149 0.2621 0.8550  +4.02
Fe       0.7634 0.7617 0.1445  +4.02
Fe       0.2623 0.2147 0.3550  +4.02
Fe       0.7614 0.7638 0.6445  +4.02
Fe       0.8529 0.8752 0.9260  +4.18
Fe       0.5132 0.4892 0.4998  +4.20
Fe       0.8753 0.8529 0.4260  +4.18
Fe       0.1245 0.1517 0.0736  +4.18
Fe       0.4890 0.5133 0.9998  +4.20
Fe       0.1515 0.1249 0.5736  +4.18
Pd       0.9455 0.5519 0.2515  -0.39
Pd       0.5519 0.9458 0.7515  -0.39
Pd       0.5494 0.4483 0.7496  +0.72
Pd       0.4480 0.5496 0.2496  +0.72
smaller moments, which no order below turns over: Pd +0.16, Pd +0.16
The search's lowest state has them antiparallel. They are parallel in all that follows, which therefore isn't the ground state.


The order that is called the lowest from here on, polymorph S4
uuuududduddddd in 100/010/001

Orders of polymorph S4 that are left out of that ranking and of the fit
supercell    spins                         above parallel (meV a primitive cell)  why
100/011/002  dududdduduuuduududddddddduud  -874.165                               A shell's filling changed, in it or in its cell's parallel start.
101/011/002  duduududddduddudddddduududuu  -688.451                               A shell's filling changed, in it or in its cell's parallel start.





Classical Monte Carlo on the fitted couplings, without anisotropy, polymorph S4. Those that aren't determined keep the damped fit's own values. The order parameter m is the root of the spins' share in their strongest wavevector, and the other columns are the largest cell's. χ is from the net moment's mean square with nothing subtracted, so in a cell with a net moment it grows with the cell
T (K)  m, 1008 spins  m, 1792 spins  m, 4032 spins  C (k_B a spin)  χ (μB/T a spin)  net moment / saturation  wavevector
27.4   0.905          0.895          0.898          1.11            0.00375          0.003                    0.333 0.333 0.5
36.4   0.869          0.856          0.863          1.15            0.00432          0.004                    0.333 0.333 0.5
48.3   0.819          0.803          0.808          1.14            0.00401          0.004                    0.333 0.333 0.5
59.8   0.763          0.741          0.746          1.31            0.00437          0.005                    0.333 0.333 0.5
77     0.643          0.609          0.618          1.44            0.00481          0.006                    0.333 0.333 0.5
98     0.341          0.253          0.177          1.26            0.0052           0.007                    0.333 0.333 0.5
130    0.229          0.180          0.124          0.75            0.0048           0.008                    0.333 0.333 0.5
161    0.213          0.164          0.114          0.56            0.00493          0.009                    0.417 0.417 0
214    0.202          0.156          0.107          0.37            0.00469          0.010                    0.417 0.417 0.5

Peaks in that Monte Carlo, polymorph S4
spins  peak of m's variance (K)  maximum of smoothed C (K)  its height (k_B a spin)
1008   90.6                      85.1                       1.76
1792   92.44                     91.4                       1.57
4032   90.82                     85.1                       1.73
peak of m's variance for 8 sets of couplings drawn from the fit's errors, each cooled through half as many temperatures, 1008 spins (K): 67.4, 95.68, 116.94, 89.21, 108.46, 158.78, 77.52, 101.05
their standard deviation (K): 28.0
m at the lowest temperature (2 K), from the smallest cell to the largest: 0.993, 0.993, 0.993
the largest cell's strongest wavevector at the 37 temperatures below the peak: 0.333 0.333 0.5 at 37
its highest m there: 0.993

The lowest order after its own relaxation in r²SCAN+U+D4, polymorph S4
state         atoms  volume (Å³ an atom)  space group  E (eV)        gap (eV)  moments (μB)
lowest order  50     14.631               Cc           -125675.7182  0.387     Fe |m| 3.95 to 4.16 Pd -0.47,-0.47,-0.46,-0.46,-0.62,-0.72,-0.62,-0.72



Our DFT code, the lowest of the runs with spin–orbit coupling, polymorph S4. Fully relativistic potentials give this energy a zero of its own
Magnetization: |M| = 4.0597 μB,  M = (+0.0022, +4.0597, -0.0048) μB
E sigma→0 (E₀):  -125600.454341 eV
--- Hubbard shell moments (per corrected site; Tr N in electrons; μ in μ_B) ---
  shell 0 (Fe): Tr N=5.6187  μ_S=(-0.0000, +4.3058, -0.0000)  μ_L=(-0.0010, +0.0119, -0.0014)  μ=(-0.0011, +4.3177, -0.0014)
  shell 1 (Fe): Tr N=5.6185  μ_S=(-0.0000, +4.3059, -0.0000)  μ_L=(-0.0010, +0.0120, -0.0013)  μ=(-0.0011, +4.3179, -0.0014)
  shell 2 (Fe): Tr N=5.6188  μ_S=(+0.0000, +4.3056, +0.0002)  μ_L=(-0.0009, +0.0118, +0.0000)  μ=(-0.0009, +4.3174, +0.0002)
  shell 3 (Fe): Tr N=5.6184  μ_S=(+0.0000, +4.3060, +0.0002)  μ_L=(-0.0009, +0.0119, -0.0000)  μ=(-0.0009, +4.3179, +0.0002)
  shell 4 (Fe): Tr N=5.4971  μ_S=(-0.0000, -4.4199, +0.0001)  μ_L=(+0.0002, -0.0071, +0.0001)  μ=(+0.0002, -4.4270, +0.0002)
  (the other shells' lines are left out)

Our DFT code, high-frequency dielectric response in HSE06, polymorph S4
The run gave no tensor, so it sets no share of exact exchange, and the final method is HSE06+D4.

On the structure relaxed in HSE06+D4, polymorph S4 (50 atoms, P1, 13.675 Å³ an atom). The gaps are between the points of a coarse k-mesh, and so are upper limits
method and order          E (eV)         gap (eV)  net moment (μB)  moments (μB)
HSE06+D4, lowest order    -125505.93369  0.0       8.88             O +0.13,+0.13,+0.14,+0.14 Fe |m| 3.85 to 4.06 Pd -0.02,-0.03,-0.02,-0.03,-0.21,+0.06,-0.21,+0.05
HSE06+D4, parallel spins  -125504.98056  0.0       48.44            O +0.13,+0.13,+0.14,+0.14 F |m| 0.07 to 0.16 Fe |m| 3.87 to 4.10 Pd -0.01,-0.01,-0.01,-0.01,-0.20,+0.05,-0.20,+0.05
runs in which some moments turned over or changed size, to under a third, and which so ended in another state than they started in: that relaxation
the run started with parallel spins ended with some of them reversed

The lowest order's own cell after that relaxation, and its moments over 0.3 μB, polymorph S4. Some moments turned over or were lost in that relaxation, so this is no longer the lowest order
a =   5.3676   0.1199   0.0595  (Å; length 5.369)
b =   2.4677   4.7785   0.0658  (Å; length 5.378)
c =   2.6381   1.6159  27.0112  (Å; length 27.188)
element  fractional position   moment (μB)
Fe       0.2272 0.2569 0.8527  +3.90
Fe       0.7746 0.7437 0.1470  +3.90
Fe       0.2544 0.2234 0.3561  +3.86
Fe       0.7453 0.7786 0.6437  +3.86
Fe       0.8696 0.8657 0.9274  -4.06
Fe       0.4993 0.5008 0.5005  +4.08
Fe       0.8648 0.8630 0.4267  -0.86
Fe       0.1322 0.1349 0.0723  -4.06
Fe       0.5009 0.5003 0.9999  +0.99
Fe       0.1346 0.1386 0.5737  -0.86

Our DFT code, HSE06+D4, polymorph S4: the lowest order once more, with slower mixing and whole bands filled, since none of the final hybrid runs ended in it. It is on the structure that r²SCAN+U+D4 relaxed, at 500 eV and on a 3×3×1 k-mesh
Crystal: 50 atoms, lattice volume = 731.532 Å³
Magnetization: 4.0000 μB (264.0000 up, 260.0000 down)
Absolute magnetization: 51.1487 μB (∫|ρ↑−ρ↓|, with the PAW one-centre terms)
E sigma→0 (E₀):  -125505.085955 eV
gap on that mesh (eV): 0.000
element  moment in r²SCAN+U (μB)  in HSE06 (μB)
Fe       +3.95                    +3.89
Fe       +3.95                    +3.89
Fe       +3.95                    +3.89
Fe       +3.95                    +3.89
Fe       -4.14                    -4.10
Fe       +4.16                    +4.12
Fe       -4.14                    -4.10
Fe       -4.14                    -4.10
Fe       +4.16                    +4.12
Fe       -4.14                    -4.10
Pd       -0.47                    -0.44
Pd       -0.47                    -0.44
Pd       -0.46                    -0.44
Pd       -0.46                    -0.44
Pd       -0.62                    -0.56
Pd       -0.72                    -0.75
Pd       -0.62                    -0.56
Pd       -0.72                    -0.75

Starting structure, polymorph S10, as r²SCAN+rVV10 relaxed it
atoms  volume (Å³ an atom)
50     13.805

Our DFT code, linear response in r²SCAN+U, polymorph S10, in a first state, with U in = Fe 4.0 eV, Pd 4.0 eV, cell repeated 1×1×1
Crystal: 50 atoms, lattice volume = 690.269 Å³
Fe (atom 32 and its equivalents): n₀ = 5.6675, χ₀ = -0.2782 eV⁻¹, χ = -0.1159 eV⁻¹, U = 5.000 eV
Fe (atom 33 and its equivalents): n₀ = 5.6777, χ₀ = -0.3057 eV⁻¹, χ = -0.1195 eV⁻¹, U = 5.048 eV
Fe (atom 34 and its equivalents): n₀ = 5.6681, χ₀ = -0.2781 eV⁻¹, χ = -0.1157 eV⁻¹, U = 5.005 eV
Fe (atom 35 and its equivalents): n₀ = 5.6773, χ₀ = -0.3058 eV⁻¹, χ = -0.1197 eV⁻¹, U = 5.040 eV
Fe (atom 36 and its equivalents): n₀ = 5.5442, χ₀ = -0.3142 eV⁻¹, χ = -0.1117 eV⁻¹, U = 5.715 eV
Fe (atom 37 and its equivalents): n₀ = 5.5912, χ₀ = -0.6684 eV⁻¹, χ = -0.1170 eV⁻¹, U = 7.001 eV
Fe (atom 38 and its equivalents): n₀ = 5.5441, χ₀ = -0.3104 eV⁻¹, χ = -0.1112 eV⁻¹, U = 5.706 eV
Fe (atom 39 and its equivalents): n₀ = 5.5440, χ₀ = -0.3001 eV⁻¹, χ = -0.1119 eV⁻¹, U = 5.564 eV
Fe (atom 40 and its equivalents): n₀ = 5.5913, χ₀ = -0.7048 eV⁻¹, χ = -0.1172 eV⁻¹, U = 7.086 eV
Fe (atom 41 and its equivalents): n₀ = 5.5444, χ₀ = -0.3027 eV⁻¹, χ = -0.1123 eV⁻¹, U = 5.550 eV
Pd (atom 42 and its equivalents): n₀ = 9.2454, χ₀ = -0.2045 eV⁻¹, χ = -0.1102 eV⁻¹, U = 4.139 eV
Pd (atom 43 and its equivalents): n₀ = 9.2120, χ₀ = -0.2059 eV⁻¹, χ = -0.1099 eV⁻¹, U = 4.187 eV
Pd (atom 44 and its equivalents): n₀ = 9.2123, χ₀ = -0.2058 eV⁻¹, χ = -0.1099 eV⁻¹, U = 4.177 eV
Pd (atom 45 and its equivalents): n₀ = 9.2447, χ₀ = -0.2057 eV⁻¹, χ = -0.1102 eV⁻¹, U = 4.177 eV
Pd (atom 46 and its equivalents): n₀ = 9.2489, χ₀ = -0.2151 eV⁻¹, χ = -0.1118 eV⁻¹, U = 4.234 eV
Pd (atom 47 and its equivalents): n₀ = 9.0441, χ₀ = -0.1973 eV⁻¹, χ = -0.1135 eV⁻¹, U = 3.699 eV
Pd (atom 48 and its equivalents): n₀ = 9.2490, χ₀ = -0.2151 eV⁻¹, χ = -0.1118 eV⁻¹, U = 4.243 eV
Pd (atom 49 and its equivalents): n₀ = 9.0435, χ₀ = -0.1973 eV⁻¹, χ = -0.1135 eV⁻¹, U = 3.694 eV

Our DFT code, linear response in r²SCAN+U, polymorph S10, in the lowest state of the search below, with U in = Fe 5.67 eV, Pd 4.07 eV, cell repeated 1×1×1
Crystal: 50 atoms, lattice volume = 690.269 Å³
Fe (atom 32 and its equivalents): n₀ = 5.6099, χ₀ = -0.2382 eV⁻¹, χ = -0.1090 eV⁻¹, U = 4.925 eV
Fe (atom 33 and its equivalents): n₀ = 5.6118, χ₀ = -0.2434 eV⁻¹, χ = -0.1102 eV⁻¹, U = 4.938 eV
Fe (atom 34 and its equivalents): n₀ = 5.6105, χ₀ = -0.2391 eV⁻¹, χ = -0.1093 eV⁻¹, U = 4.919 eV
Fe (atom 35 and its equivalents): n₀ = 5.6116, χ₀ = -0.2424 eV⁻¹, χ = -0.1099 eV⁻¹, U = 4.940 eV
Fe (atom 36 and its equivalents): n₀ = 5.4822, χ₀ = -0.1879 eV⁻¹, χ = -0.0957 eV⁻¹, U = 5.031 eV
Fe (atom 37 and its equivalents): n₀ = 5.5684, χ₀ = -1.0258 eV⁻¹, χ = -0.1097 eV⁻¹, U = 8.120 eV
Fe (atom 38 and its equivalents): n₀ = 5.4824, χ₀ = -0.1867 eV⁻¹, χ = -0.0956 eV⁻¹, U = 5.007 eV
Fe (atom 39 and its equivalents): n₀ = 5.4831, χ₀ = -0.1901 eV⁻¹, χ = -0.0964 eV⁻¹, U = 5.019 eV
Fe (atom 40 and its equivalents): n₀ = 5.5688, χ₀ = -1.0262 eV⁻¹, χ = -0.1097 eV⁻¹, U = 8.119 eV
Fe (atom 41 and its equivalents): n₀ = 5.4833, χ₀ = -0.1914 eV⁻¹, χ = -0.0966 eV⁻¹, U = 5.041 eV
Pd (atom 42 and its equivalents): n₀ = 9.2490, χ₀ = -0.1922 eV⁻¹, χ = -0.1088 eV⁻¹, U = 3.916 eV
Pd (atom 43 and its equivalents): n₀ = 9.2180, χ₀ = -0.2108 eV⁻¹, χ = -0.1095 eV⁻¹, U = 4.385 eV
Pd (atom 44 and its equivalents): n₀ = 9.2183, χ₀ = -0.2143 eV⁻¹, χ = -0.1097 eV⁻¹, U = 4.458 eV
Pd (atom 45 and its equivalents): n₀ = 9.2484, χ₀ = -0.1922 eV⁻¹, χ = -0.1087 eV⁻¹, U = 3.916 eV
Pd (atom 46 and its equivalents): n₀ = 9.2550, χ₀ = -0.2200 eV⁻¹, χ = -0.1113 eV⁻¹, U = 4.441 eV
Pd (atom 47 and its equivalents): n₀ = 9.0470, χ₀ = -0.1901 eV⁻¹, χ = -0.1110 eV⁻¹, U = 3.696 eV
Pd (atom 48 and its equivalents): n₀ = 9.2551, χ₀ = -0.2170 eV⁻¹, χ = -0.1110 eV⁻¹, U = 4.383 eV
Pd (atom 49 and its equivalents): n₀ = 9.0465, χ₀ = -0.1902 eV⁻¹, χ = -0.1111 eV⁻¹, U = 3.703 eV
